# Optical properties: Os5Pd3, polymorph S6

Os5Pd3 is treated as an alloy, with no charges.

Optical properties of Os5Pd3 in polymorph S6
Structure: S6 (R3m), 16 atoms
Method: independent electrons in r²SCAN+rVV10, with an assumed damping of 0.1 eV
Left out: excitons, local fields (not in the ±; a field response has them), transitions that need a phonon, spin–orbit coupling in the spectrum, bands over 24 eV up, off-diagonal parts between bands
Not reliable: VASP's plasma energy along an axis with only two k-points, where symmetry can cancel the velocity, and so the anisotropy and the infrared along it
Not in the ±: the smearing and the few k-points, which can lower or raise VASP's plasma energy, in other structures often by over 10%
Not converged with the k-mesh: the plasma energy, and so the infrared


VASP, squared plasma energy along x, y, z (eV²; no gap; filling smeared by 0.2 eV; no spin)
5×5×2: 45.542, 43.683, 14.504
6×6×2: 38.064, 38.050, 15.971
7×7×2: 81.719, 81.663, 12.809
mean: 55.108, 54.465, 14.428

First and highest prominent peaks of the mean ε₂ between bands from 0.3 to 10 eV
2.84 eV: 30.47
These are local peaks, and ε₂ between bands is larger at lower energies: 61.4 at 1 eV

Colour of reflected daylight (CIELAB)
L* 82, a* 3, b* -1

Values (of the mean spectrum of three close k-meshes; ± is their scatter, and at least the last digit; the count along a₃ wasn't varied)
Plasma energy of the free electrons, as a root mean square (eV): 6.43 ± 1.14
Least principal plasma energy (eV): 3.80 ± 0.21
Greatest principal plasma energy (eV): 7.42 ± 1.52
Plasma edge along x, where ε₁ first rises through zero (eV): 1.96 ± 0.31
Plasma edge along y, where ε₁ first rises through zero (eV): 1.96 ± 0.31
Plasma edge along z, where ε₁ first rises through zero (eV): 0.17 ± 0.03
Reflectance at 193 nm (%): 62.0 ± 3.3
Reflectance at 450 nm (%): 60.5 ± 4.3
Reflectance at 589 nm (%): 60.3 ± 2.6
Reflectance at 1550 nm (%): 87.4 ± 4.8



Wall time and hardware
Rough PBE steps, only to start the orbitals (for the spectrum), in VASP at 600 eV, 16 atoms of S6 (R3m), 100 k-points, 149 bands: 478 s on 16 CPU cores (AMD EPYC)
r²SCAN+rVV10, self-consistent (for the spectrum), in VASP at 600 eV, 16 atoms of S6 (R3m), 100 k-points, 149 bands: 3186 s on 16 CPU cores (AMD EPYC)
r²SCAN+rVV10, dielectric function at the held density (for the spectrum), in VASP at 600 eV, 16 atoms of S6 (R3m), 26 k-points, 216 bands: 262 s on 16 CPU cores (AMD EPYC)
r²SCAN+rVV10, dielectric function at the held density (for the spectrum), in VASP at 600 eV, 16 atoms of S6 (R3m), 36 k-points, 216 bands: 338 s on 16 CPU cores (AMD EPYC)
r²SCAN+rVV10, dielectric function at the held density (for the spectrum), in VASP at 600 eV, 16 atoms of S6 (R3m), 50 k-points, 224 bands: 563 s on 16 CPU cores (AMD EPYC)

Further known sources of error: the limited number of empty bands.
